# Optical properties: YbVPSe2NO13, polymorph S15

The nominal charges in YbVPSe2NO13 are Yb +3, V +5, P +5, Se +4, N +5 and O -2.

Optical properties of YbVPSe2NO13 in polymorph S15
Structure: S15 (P1), 19 atoms
Spins: parallel, as relaxed; U − J: Yb 5.1 eV, as calculated in VASP for this composition, chosen within the range tried to match HSE06's moment
Method: independent electrons in r²SCAN+rVV10+U, shifted by 1.18 eV to HSE06's gap
Left out: excitons, local fields (not in the ±; a field response has them), transitions that need a phonon, spin–orbit coupling in the spectrum, bands over 29 eV up, transitions within an open shell


VASP, static dielectric tensor before the shift
     E(ev)        X           Y           Z          XY          YZ          ZX
    0.000000    4.523086    4.154083    3.998255    0.137353    0.007410   -0.002227

VASP, HSE06's levels at the band edges (eV)
 spin component 2
 k-point     7 :       0.0000    0.5000    0.5000
  band No.  band energies     occupation
     67       1.3931      1.00000
     68       1.7071      1.00000
     69       5.0332      0.00000
     70       5.3640      0.00000
 spin component 1
 k-point     3 :       0.0000    0.5000    0.0000
  band No.  band energies     occupation
     68       1.3631      1.00000
     69       1.6729      1.00000
     70       5.0169      0.00000
     71       6.1882      0.00000

Direct transitions in r²SCAN+rVV10+U, with oscillator strengths f along x, y, z
lowest: 2.141 eV at (0, 0.5, 0.5) in spin 2, (O p 82%) → (V d 85% and O p 11%), f = 0.0000, 0.0007, 0.0241
lowest with f ≥ 0.05: 2.392 eV at Γ in spin 1, (O p 97%) → (V d 84% and O p 12%), f = 0.0521, 0.0004, 0.0055

First and highest prominent peaks of the mean ε₂ below 13 eV
4.74 eV: 2.54, O p → V d 60% and O p → O p 18%
7.18 eV: 3.53, O p → O p 28% and O p → V d 26%
7.98 eV: 3.90, O p → V d 25% and O p → O p 24%

Gap within each spin, in r²SCAN+U and in HSE06, both at 500 eV on a 3×2×2 mesh plus the band edges' points, with no rVV10 (eV)
spin 1: 2.15, 3.31
spin 2: 2.15, 3.31

Highest prominent peak of the loss function below 25 eV
21.6 eV: 0.73
at the end of that range it is higher, 1.15, so that peak isn't the main loss
the last 2 eV aren't reliable (no local fields, and the bands are running out)

Colour of daylight after 10 µm (CIELAB)
after the shift: L* 100, a* 0, b* 0
with no shift: L* 63, a* 74, b* 108

Values (± is the change between k-meshes, and at least the last digit)
Gap in r²SCAN+rVV10+U (eV): 2.13
Gap in HSE06 (eV): 3.31 ± 0.02
Least direct gap after the shift (eV): 3.32 ± 0.02
Gap in HSE06 with r²SCAN+U's spin–orbit change (eV): 3.31 ± 0.02
Mean electronic permittivity after the shift: 3.77 ± 0.01
Most that the missing bands could add to it, by the sum rule: 0.42
Mean permittivity with no shift: 4.23
Mean index at 589 nm: 2.002 ± 0.003
Birefringence at 589 nm without local fields: 0.133 ± 0.003
Abbe number: 20 ± 1
Energy at which absorption first reaches 1 per µm (eV): 3.37 ± 0.03
Absorption 0.5 eV above the least direct gap (1/µm): 6.5 ± 0.2
Ideal solar efficiency of a 500 nm film (%): 1.7 ± 0.2
Solar limit of a perfect absorber with the same gap (%): 2.2 ± 0.1



Wall time and hardware
r²SCAN+rVV10+U, self-consistent (for the spectrum), in VASP at 600 eV, 19 atoms of S15 (P1), 42 k-points, 90 bands: 788 s on 16 CPU cores (AMD EPYC)
r²SCAN+rVV10+U, dielectric function at the held density (for the spectrum), in VASP at 600 eV, 19 atoms of S15 (P1), 19 k-points, 152 bands: 172 s on 16 CPU cores (AMD EPYC)
r²SCAN+rVV10+U, dielectric function at the held density (for the spectrum), in VASP at 600 eV, 19 atoms of S15 (P1), 52 k-points, 160 bands: 502 s on 16 CPU cores (AMD EPYC)
r²SCAN+rVV10+U, dipoles at single k-points at the held density (for the spectrum), in VASP at 600 eV, 19 atoms of S15 (P1), 3 k-points, 112 bands: 44 s on 16 CPU cores (AMD EPYC)
r²SCAN+U, self-consistent (for HSE06's gap; the 2 passes that it took to settle the electrons), in VASP at 500 eV, 19 atoms of S15 (P1), 8 k-points, 90 bands: 594 s on 16 CPU cores (AMD EPYC)
r²SCAN+U, continued with the band edges' points (for HSE06's gap), in VASP at 500 eV, 19 atoms of S15 (P1), 9 k-points, 90 bands: 73 s on 16 CPU cores (AMD EPYC)
HSE06, self-consistent from converged r²SCAN+U orbitals (for HSE06's gap), in VASP at 500 eV, 19 atoms of S15 (P1), 9 k-points, 80 bands: 1210 s on 16 CPU cores (AMD EPYC)
r²SCAN+U, self-consistent (for the error bar of HSE06's gap), in VASP at 500 eV, 19 atoms of S15 (P1), 8 k-points, 90 bands: 265 s on 16 CPU cores (Intel(R) Xeon(R) Processor)
r²SCAN+U, continued with the band edges' points (for the error bar of HSE06's gap), in VASP at 500 eV, 19 atoms of S15 (P1), 8 k-points, 90 bands: 74 s on 16 CPU cores (Intel(R) Xeon(R) Processor)
HSE06, self-consistent from converged r²SCAN+U orbitals (for the error bar of HSE06's gap), in VASP at 500 eV, 19 atoms of S15 (P1), 8 k-points, 78 bands: 756 s on 16 CPU cores (Intel(R) Xeon(R) Processor)
r²SCAN+U, self-consistent (for the spin–orbit change), in VASP at 500 eV, 19 atoms of S15 (P1), 8 k-points, 90 bands: 137 s on 16 CPU cores (AMD EPYC)
r²SCAN+U, continued with the band edges' points (for the spin–orbit change), in VASP at 500 eV, 19 atoms of S15 (P1), 9 k-points, 90 bands: 60 s on 16 CPU cores (AMD EPYC)
Rough PBE+U steps, only to start the orbitals of spinors (for the spin–orbit change), in VASP at 500 eV, 19 atoms of S15 (P1), 12 k-points, 180 bands: 156 s on 16 CPU cores (AMD EPYC)
r²SCAN+U with spin–orbit coupling, self-consistent (for the spin–orbit change), in VASP at 500 eV, 19 atoms of S15 (P1), 12 k-points, 180 bands: 304 s on 16 CPU cores (AMD EPYC)
r²SCAN+U with spin–orbit coupling, continued with the band edges' points (for the spin–orbit change), in VASP at 500 eV, 19 atoms of S15 (P1), 13 k-points, 180 bands: 198 s on 16 CPU cores (AMD EPYC)

Further known sources of error: the limited number of empty bands.
